# More states and competing phases in DFT: Er3Al4O4F13

DFT here is VASP in r²SCAN+rVV10.

S4, as DFT relaxed it:
P1; a 5.090, b 9.680, c 12.008, α 83.9, β 87.1, γ 83.7
Er 0.096 0.635 0.967
Er 0.603 0.809 0.534
Er 0.049 0.888 0.208
Er 0.047 0.139 0.967
Er 0.600 0.313 0.530
Er 0.007 0.390 0.207
Al 0.630 0.536 0.772
Al 0.531 0.623 0.147
Al 0.072 0.590 0.463
Al 0.533 0.910 0.005
Al 0.587 0.040 0.768
Al 0.563 0.119 0.149
Al 0.077 0.089 0.462
Al 0.582 0.404 0.012
O 0.307 0.020 0.104
O 0.432 0.516 0.891
O 0.359 0.761 0.045
O 0.793 0.526 0.059
O 0.315 0.494 0.107
O 0.387 0.012 0.885
O 0.786 0.001 0.059
O 0.773 0.258 0.110
F 0.676 0.903 0.692
F 0.881 0.743 0.385
F 0.655 0.506 0.266
F 0.475 0.668 0.683
F 0.796 0.816 0.924
F 0.347 0.690 0.458
F 0.154 0.497 0.344
F 0.950 0.676 0.585
F 0.920 0.593 0.805
F 0.349 0.722 0.251
F 0.775 0.501 0.480
F 0.810 0.735 0.155
F 0.256 0.956 0.553
F 0.680 0.402 0.690
F 0.880 0.239 0.380
F 0.695 0.016 0.267
F 0.452 0.173 0.676
F 0.831 0.338 0.904
F 0.349 0.193 0.449
F 0.181 0.994 0.346
F 0.948 0.179 0.581
F 0.872 0.092 0.811
F 0.327 0.224 0.225
F 0.787 0.997 0.481
F 0.362 0.269 0.996
F 0.245 0.450 0.550
Er has 6 or 7 O/F at 2.13–2.51 Å; Al has 4 to 6 O/F at 1.69–1.95 Å.

The relaxation of S4 on the coarser k-mesh, printed by the script:
step   energy/eV  volume/Å³  force/(eV/Å)  pressure/GPa  cycles
   1  -565.19973    594.347        0.3401        -1.254      12
   2  -565.23749    582.627         0.337         0.259      14
   3  -565.29496    584.262        0.0289        -0.051      11

VASP's OSZICAR for S4, on the final 5×3×2 k-mesh:
       N       E                     dE             d eps       ncg     rms          rms(c)
DAV:   1    -0.565330747089E+03   -0.56533E+03   -0.94016E+00 12528   0.188E+01    0.471E+00
DAV:   2    -0.565322156550E+03    0.85905E-02   -0.11240E+00 12648   0.617E+00    0.347E+00
DAV:   3    -0.565309561203E+03    0.12595E-01   -0.32047E-01 12824   0.359E+00    0.171E+00
DAV:   4    -0.565301302849E+03    0.82584E-02   -0.58552E-02 12832   0.165E+00    0.793E-01
DAV:   5    -0.565301221389E+03    0.81461E-04   -0.57263E-03 12896   0.460E-01    0.204E-01
DAV:   6    -0.565301144583E+03    0.76805E-04   -0.17352E-03 13136   0.251E-01    0.149E-01
DAV:   7    -0.565301114040E+03    0.30543E-04   -0.53712E-05  7312   0.824E-02    0.817E-02
DAV:   8    -0.565301079727E+03    0.34314E-04   -0.29320E-04 11072   0.153E-01    0.276E-02
DAV:   9    -0.565301082310E+03   -0.25836E-05   -0.18706E-04 10960   0.739E-02    0.200E-02
DAV:  10    -0.565301078529E+03    0.37812E-05   -0.10406E-05  5656   0.360E-02
   1 F= -.56530108E+03 E0= -.56530108E+03  d E =-.259384E-11

S5, as DFT relaxed it:
P1; a 4.848, b 5.070, c 12.062, α 87.3, β 83.8, γ 84.2
Er 0.736 0.900 0.032
Er 0.371 0.382 0.469
Er 0.223 0.954 0.788
Al 0.918 0.375 0.233
Al 0.765 0.443 0.860
Al 0.815 0.911 0.538
Al 0.193 0.434 0.999
O 0.006 0.677 0.896
O 0.985 0.578 0.117
O 0.511 0.580 0.974
O 0.996 0.195 0.941
F 0.187 0.301 0.312
F 0.511 0.103 0.618
F 0.987 0.318 0.738
F 0.654 0.521 0.322
F 0.349 0.150 0.082
F 0.609 0.636 0.548
F 0.998 0.820 0.656
F 0.642 0.036 0.418
F 0.811 0.089 0.192
F 0.550 0.627 0.764
F 0.995 0.207 0.522
F 0.556 0.140 0.858
F 0.088 0.735 0.450
Er has 6 or 7 O/F at 2.13–2.37 Å; Al has 4 to 6 O/F at 1.70–1.94 Å.

The relaxation of S5 on the coarser k-mesh, printed by the script:
step   energy/eV  volume/Å³  force/(eV/Å)  pressure/GPa  cycles
   1  -282.56826    297.979        0.3382         -1.26      11
   2  -282.58697    292.054        0.3366         0.286      13
   3  -282.61545    293.029        0.0269          0.07      12

VASP's OSZICAR for S5, on the final 5×5×2 k-mesh:
       N       E                     dE             d eps       ncg     rms          rms(c)
DAV:   1    -0.282666993973E+03   -0.28267E+03   -0.40578E+00 10064   0.187E+01    0.345E+00
DAV:   2    -0.282627848672E+03    0.39145E-01   -0.52445E-01 10488   0.597E+00    0.270E+00
DAV:   3    -0.282621343585E+03    0.65051E-02   -0.11723E-01 10880   0.275E+00    0.163E+00
DAV:   4    -0.282620799680E+03    0.54391E-03   -0.29894E-02 10480   0.145E+00    0.526E-01
DAV:   5    -0.282619271131E+03    0.15285E-02   -0.46288E-03 10432   0.609E-01    0.158E-01
DAV:   6    -0.282619318547E+03   -0.47416E-04   -0.15196E-03 10496   0.287E-01    0.976E-02
DAV:   7    -0.282619276373E+03    0.42174E-04   -0.12664E-04 10136   0.124E-01    0.350E-02
DAV:   8    -0.282619244938E+03    0.31435E-04   -0.80234E-06  5048   0.848E-02    0.100E-02
DAV:   9    -0.282619237433E+03    0.75054E-05   -0.86516E-05  8600   0.675E-02    0.690E-03
DAV:  10    -0.282619234243E+03    0.31896E-05   -0.10794E-05  4928   0.458E-02
   1 F= -.28261923E+03 E0= -.28261923E+03  d E =-.307295E-22

S6, as DFT relaxed it:
P1; a 4.842, b 5.126, c 11.314, α 83.2, β 83.8, γ 85.2
Er 0.558 0.478 0.080
Er 0.297 0.193 0.435
Er 0.300 0.477 0.779
Al 0.029 0.777 0.264
Al 0.681 0.962 0.860
Al 0.844 0.637 0.520
Al 0.180 0.987 0.996
O 0.395 0.748 0.905
O 0.248 0.788 0.132
O 0.463 0.209 0.945
O 0.098 0.580 0.392
F 0.843 0.820 0.999
F 0.003 0.086 0.309
F 0.088 0.407 0.611
F 0.571 0.133 0.727
F 0.469 0.245 0.244
F 0.980 0.260 0.063
F 0.035 0.908 0.553
F 0.586 0.661 0.647
F 0.734 0.673 0.220
F 0.905 0.705 0.797
F 0.657 0.357 0.491
F 0.002 0.151 0.850
F 0.607 0.855 0.437
Er has 7 O/F at 2.11–2.47 Å; Al has 4 or 6 O/F at 1.70–2.01 Å.

The relaxation of S6 on the coarser k-mesh, printed by the script:
step   energy/eV  volume/Å³  force/(eV/Å)  pressure/GPa  cycles
   1  -282.60867    281.031        0.3511        -1.255       9
   2  -282.65118     276.48        0.0174         0.053      12

VASP's OSZICAR for S6, on the final 5×5×2 k-mesh:
       N       E                     dE             d eps       ncg     rms          rms(c)
DAV:   1    -0.282749206484E+03   -0.28275E+03   -0.42973E+00 10168   0.187E+01    0.370E+00
DAV:   2    -0.282661597557E+03    0.87609E-01   -0.51761E-01 10432   0.652E+00    0.266E+00
DAV:   3    -0.282658079787E+03    0.35178E-02   -0.15777E-01 10824   0.271E+00    0.179E+00
DAV:   4    -0.282660243128E+03   -0.21633E-02   -0.62991E-02 10424   0.214E+00    0.655E-01
DAV:   5    -0.282655231766E+03    0.50114E-02   -0.14362E-02 10416   0.965E-01    0.276E-01
DAV:   6    -0.282655238101E+03   -0.63343E-05   -0.39072E-03 10528   0.390E-01    0.126E-01
DAV:   7    -0.282655197101E+03    0.41000E-04   -0.28740E-04 10208   0.150E-01    0.618E-02
DAV:   8    -0.282655189172E+03    0.79285E-05   -0.20236E-05  5944   0.510E-02    0.132E-02
DAV:   9    -0.282655187857E+03    0.13158E-05   -0.48313E-06  4496   0.305E-02
   1 F= -.28265519E+03 E0= -.28265519E+03  d E =-.448038E-26

S7, as DFT relaxed it:
P1; a 4.756, b 7.213, c 15.758, α 97.4, β 90.3, γ 92.1
Er 0.372 0.356 0.222
Er 0.109 0.803 0.415
Er 0.255 0.854 0.186
Er 0.815 0.351 0.714
Er 0.592 0.813 0.916
Er 0.721 0.841 0.683
Al 0.760 0.480 0.074
Al 0.748 0.092 0.319
Al 0.203 0.124 0.022
Al 0.716 0.450 0.433
Al 0.245 0.467 0.563
Al 0.205 0.095 0.818
Al 0.698 0.111 0.521
Al 0.995 0.458 0.926
O 0.062 0.526 0.468
O 0.616 0.325 0.335
O 0.866 0.063 0.422
O 0.050 0.352 0.019
O 0.679 0.551 0.969
O 0.034 0.316 0.832
O 0.345 0.065 0.919
O 0.541 0.344 0.513
F 0.414 0.946 0.326
F 0.623 0.675 0.415
F 0.235 0.619 0.287
F 0.387 0.897 0.051
F 0.601 0.075 0.206
F 0.850 0.424 0.181
F 0.122 0.118 0.135
F 0.932 0.706 0.109
F 0.448 0.591 0.136
F 0.893 0.861 0.277
F 0.383 0.980 0.495
F 0.083 0.185 0.286
F 0.524 0.267 0.074
F 0.879 0.946 0.825
F 0.167 0.666 0.908
F 0.714 0.620 0.787
F 0.879 0.893 0.551
F 0.051 0.074 0.704
F 0.359 0.428 0.672
F 0.587 0.106 0.632
F 0.417 0.696 0.590
F 0.937 0.588 0.638
F 0.359 0.865 0.770
F 0.889 0.983 0.998
F 0.521 0.198 0.782
F 0.008 0.260 0.575
Er has 7 or 8 O/F at 2.09–2.49 Å; Al has 4 or 6 O/F at 1.71–2.04 Å.

The relaxation of S7 on the coarser k-mesh, printed by the script:
step   energy/eV  volume/Å³  force/(eV/Å)  pressure/GPa  cycles
   1  -565.68403    544.631        0.4052        -1.396       9
   2  -565.77438    535.696        0.0296         0.121      14

VASP's OSZICAR for S7, on the final 5×3×2 k-mesh:
       N       E                     dE             d eps       ncg     rms          rms(c)
DAV:   1    -0.565823011637E+03   -0.56582E+03   -0.94515E+00 12504   0.188E+01    0.476E+00
DAV:   2    -0.565794744282E+03    0.28267E-01   -0.89607E-01 12800   0.531E+00    0.352E+00
DAV:   3    -0.565788855431E+03    0.58889E-02   -0.33990E-01 12816   0.323E+00    0.173E+00
DAV:   4    -0.565776360869E+03    0.12495E-01   -0.74259E-02 12680   0.199E+00    0.851E-01
DAV:   5    -0.565776720359E+03   -0.35949E-03   -0.55893E-03 12888   0.411E-01    0.249E-01
DAV:   6    -0.565776628840E+03    0.91519E-04   -0.51167E-04 13136   0.126E-01    0.141E-01
DAV:   7    -0.565776636052E+03   -0.72114E-05   -0.23448E-05  6264   0.466E-02
   1 F= -.56577664E+03 E0= -.56577664E+03  d E =-.389313E-27

S8, as DFT relaxed it:
P1; a 4.898, b 5.071, c 12.283, α 101.8, β 96.1, γ 95.7
Er 0.455 0.196 0.033
Er 0.266 0.838 0.470
Er 0.440 0.604 0.788
Al 0.676 0.821 0.237
Al 0.896 0.140 0.864
Al 0.831 0.405 0.538
Al 0.883 0.645 0.005
O 0.638 0.375 0.895
O 0.695 0.591 0.117
O 0.716 0.897 0.942
O 0.107 0.383 0.985
F 0.967 0.898 0.332
F 0.646 0.685 0.516
F 0.079 0.315 0.773
F 0.424 0.693 0.305
F 0.155 0.898 0.083
F 0.041 0.143 0.554
F 0.638 0.381 0.651
F 0.007 0.454 0.419
F 0.622 0.123 0.204
F 0.694 0.927 0.739
F 0.133 0.654 0.619
F 0.180 0.912 0.862
F 0.562 0.167 0.447
Er has 6 or 7 O/F at 2.12–2.35 Å; Al has 4 to 6 O/F at 1.70–1.93 Å.

The relaxation of S8 on the coarser k-mesh, printed by the script:
step   energy/eV  volume/Å³  force/(eV/Å)  pressure/GPa  cycles
   1   -282.5371    300.262         0.337        -1.257      11
   2  -282.56003     294.29        0.3411         0.159      13
   3  -282.58726    294.682        0.0377        -0.018      13

VASP's OSZICAR for S8, on the final 5×5×2 k-mesh:
       N       E                     dE             d eps       ncg     rms          rms(c)
DAV:   1    -0.282639075265E+03   -0.28264E+03   -0.40262E+00 10104   0.187E+01    0.349E+00
DAV:   2    -0.282597876207E+03    0.41199E-01   -0.53058E-01 10424   0.601E+00    0.271E+00
DAV:   3    -0.282591542614E+03    0.63336E-02   -0.11864E-01 10960   0.277E+00    0.166E+00
DAV:   4    -0.282591062900E+03    0.47971E-03   -0.30269E-02 10440   0.145E+00    0.529E-01
DAV:   5    -0.282589456172E+03    0.16067E-02   -0.48668E-03 10408   0.622E-01    0.166E-01
DAV:   6    -0.282589477577E+03   -0.21405E-04   -0.16379E-03 10488   0.296E-01    0.105E-01
DAV:   7    -0.282589423695E+03    0.53882E-04   -0.14104E-04 10288   0.134E-01    0.375E-02
DAV:   8    -0.282589387298E+03    0.36397E-04   -0.11338E-05  5312   0.906E-02    0.982E-03
DAV:   9    -0.282589378783E+03    0.85150E-05   -0.89825E-05  8504   0.690E-02    0.711E-03
DAV:  10    -0.282589375786E+03    0.29974E-05   -0.13373E-05  5168   0.483E-02
   1 F= -.28258938E+03 E0= -.28258938E+03  d E =-.281714E-31

S24, as DFT relaxed it:
P1; a 4.792, b 5.145, c 11.375, α 83.8, β 87.4, γ 85.1
Er 0.604 0.518 0.078
Er 0.278 0.186 0.464
Er 0.313 0.506 0.783
Al 0.163 0.718 0.269
Al 0.704 0.992 0.863
Al 0.837 0.646 0.523
Al 0.221 0.024 0.001
O 0.422 0.778 0.911
O 0.332 0.846 0.134
O 0.497 0.244 0.944
O 0.106 0.571 0.414
F 0.887 0.856 0.002
F 0.089 0.036 0.318
F 0.079 0.410 0.627
F 0.568 0.151 0.730
F 0.397 0.406 0.249
F 0.026 0.301 0.059
F 0.022 0.909 0.571
F 0.574 0.677 0.643
F 0.854 0.642 0.214
F 0.909 0.724 0.803
F 0.664 0.357 0.495
F 0.023 0.177 0.851
F 0.606 0.868 0.432
Er has 6 or 7 O/F at 2.11–2.40 Å; Al has 5 or 6 O/F at 1.73–1.94 Å.

The relaxation of S24 on the coarser k-mesh, printed by the script:
step   energy/eV  volume/Å³  force/(eV/Å)  pressure/GPa  cycles
   1  -282.46832    283.028        0.3234        -1.245       9
   2  -282.49238    277.396        0.3006         0.076      12
   3  -282.52093    277.634        0.0279         0.052      11

VASP's OSZICAR for S24, on the final 5×5×2 k-mesh:
       N       E                     dE             d eps       ncg     rms          rms(c)
DAV:   1    -0.282638768765E+03   -0.28264E+03   -0.45619E+00 10184   0.189E+01    0.380E+00
DAV:   2    -0.282528664907E+03    0.11010E+00   -0.58422E-01 10408   0.685E+00    0.260E+00
DAV:   3    -0.282526530641E+03    0.21343E-02   -0.17469E-01 10808   0.271E+00    0.182E+00
DAV:   4    -0.282528437311E+03   -0.19067E-02   -0.64445E-02 10432   0.206E+00    0.644E-01
DAV:   5    -0.282523664100E+03    0.47732E-02   -0.15218E-02 10456   0.944E-01    0.275E-01
DAV:   6    -0.282523655370E+03    0.87301E-05   -0.39943E-03 10480   0.343E-01    0.105E-01
DAV:   7    -0.282523619517E+03    0.35852E-04   -0.28719E-04 10208   0.135E-01    0.470E-02
DAV:   8    -0.282523624616E+03   -0.50987E-05   -0.43497E-05  6656   0.467E-02
   1 F= -.28252362E+03 E0= -.28252362E+03  d E =-.160106E-23

S28, as DFT relaxed it:
P1; a 8.267, b 8.513, c 8.872, α 111.6, β 104.5, γ 94.0
Er 0.578 0.155 0.809
Er 0.176 0.172 0.362
Er 0.630 0.374 0.526
Er 0.566 0.636 0.278
Er 0.168 0.660 0.839
Er 0.619 0.861 0.027
Al 0.857 0.500 0.018
Al 0.363 0.159 0.073
Al 0.960 0.064 0.976
Al 0.156 0.177 0.727
Al 0.830 0.987 0.466
Al 0.365 0.672 0.562
Al 0.958 0.573 0.444
Al 0.149 0.681 0.220
O 0.053 0.058 0.512
O 0.334 0.167 0.865
O 0.161 0.672 0.592
O 0.961 0.604 0.251
O 0.064 0.559 0.999
O 0.336 0.676 0.355
O 0.163 0.163 0.112
O 0.690 0.860 0.266
F 0.352 0.429 0.482
F 0.181 0.379 0.723
F 0.429 0.208 0.593
F 0.901 0.538 0.633
F 0.587 0.133 0.064
F 0.644 0.448 0.031
F 0.739 0.962 0.861
F 0.780 0.675 0.969
F 0.742 0.367 0.778
F 0.446 0.662 0.777
F 0.015 0.362 0.378
F 0.438 0.898 0.674
F 0.861 0.270 0.006
F 0.346 0.921 0.989
F 0.179 0.892 0.239
F 0.408 0.663 0.048
F 0.901 0.033 0.150
F 0.590 0.640 0.553
F 0.692 0.022 0.594
F 0.734 0.459 0.347
F 0.787 0.191 0.455
F 0.993 0.120 0.799
F 0.450 0.160 0.296
F 0.012 0.858 0.882
F 0.426 0.382 0.180
F 0.853 0.777 0.499
Er has 7 to 9 O/F at 2.06–2.49 Å; Al has 4 to 6 O/F at 1.70–1.97 Å.

The relaxation of S28 on the coarser k-mesh, printed by the script:
step   energy/eV  volume/Å³  force/(eV/Å)  pressure/GPa  cycles
   1   -565.1917    562.189         0.343        -1.292      10
   2  -565.28482    552.065        0.0465        -0.034      15
   3  -565.28571    552.691        0.0295         0.062      12

VASP's OSZICAR for S28, on the final 3×3×3 k-mesh:
       N       E                     dE             d eps       ncg     rms          rms(c)
DAV:   1    -0.565320730905E+03   -0.56532E+03   -0.93407E+00 10880   0.186E+01    0.468E+00
DAV:   2    -0.565303722620E+03    0.17008E-01   -0.90467E-01 11160   0.534E+00    0.350E+00
DAV:   3    -0.565297748916E+03    0.59737E-02   -0.33119E-01 11112   0.328E+00    0.163E+00
DAV:   4    -0.565286171533E+03    0.11577E-01   -0.69392E-02 11088   0.196E+00    0.102E+00
DAV:   5    -0.565286667442E+03   -0.49591E-03   -0.76558E-03 11304   0.496E-01    0.308E-01
DAV:   6    -0.565286462979E+03    0.20446E-03   -0.73378E-04 11472   0.189E-01    0.165E-01
DAV:   7    -0.565286482383E+03   -0.19404E-04   -0.35592E-05  5680   0.446E-02    0.571E-02
DAV:   8    -0.565286483303E+03   -0.91977E-06   -0.17693E-04  9384   0.926E-02    0.420E-02
DAV:   9    -0.565286487260E+03   -0.39570E-05   -0.12766E-05  5360   0.331E-02
   1 F= -.56528649E+03 E0= -.56528649E+03  d E =-.357660E-30

S40, as DFT relaxed it:
P1; a 7.254, b 8.121, c 9.435, α 74.7, β 87.2, γ 81.7
Er 0.368 0.564 0.129
Er 0.799 0.168 0.339
Er 0.853 0.635 0.171
Er 0.373 0.570 0.630
Er 0.823 0.169 0.849
Er 0.860 0.633 0.675
Al 0.466 0.874 0.355
Al 0.107 0.379 0.485
Al 0.129 0.958 0.105
Al 0.466 0.137 0.057
Al 0.484 0.879 0.851
Al 0.107 0.366 0.986
Al 0.146 0.938 0.605
Al 0.468 0.141 0.556
O 0.355 0.978 0.179
O 0.341 0.336 0.056
O 0.536 0.070 0.397
O 0.291 0.833 0.490
O 0.359 0.988 0.685
O 0.338 0.340 0.553
O 0.076 0.158 0.974
O 0.548 0.066 0.901
F 0.960 0.348 0.158
F 0.091 0.160 0.473
F 0.690 0.167 0.103
F 0.633 0.424 0.223
F 0.910 0.898 0.026
F 0.077 0.596 0.505
F 0.449 0.653 0.328
F 0.121 0.733 0.210
F 0.705 0.827 0.275
F 0.606 0.720 0.036
F 0.877 0.439 0.393
F 0.998 0.010 0.253
F 0.198 0.427 0.302
F 0.963 0.348 0.653
F 0.693 0.180 0.584
F 0.635 0.419 0.735
F 0.916 0.910 0.526
F 0.086 0.589 0.011
F 0.444 0.662 0.837
F 0.115 0.730 0.725
F 0.712 0.828 0.774
F 0.627 0.701 0.536
F 0.873 0.453 0.896
F 0.002 0.020 0.736
F 0.198 0.430 0.801
F 0.278 0.848 0.976
Er has 6 to 8 O/F at 2.08–2.49 Å; Al has 4 to 6 O/F at 1.74–2.03 Å.

The relaxation of S40 on the coarser k-mesh, printed by the script:
step   energy/eV  volume/Å³  force/(eV/Å)  pressure/GPa  cycles
   1  -565.20966    539.088        0.4231        -1.376       9
   2  -565.30817    530.867        0.0534         0.078      14
   3  -565.31511    530.478        0.0772         0.038      12
   4   -565.3064    529.815        0.2281         0.078      12
   5  -565.31746    530.689        0.0495        -0.036      12
   6  -565.31896    530.577         0.018        -0.022      11

VASP's OSZICAR for S40, on the final 3×3×3 k-mesh:
       N       E                     dE             d eps       ncg     rms          rms(c)
DAV:   1    -0.565357144610E+03   -0.56536E+03   -0.93377E+00 10968   0.189E+01    0.473E+00
DAV:   2    -0.565337419757E+03    0.19725E-01   -0.89486E-01 11072   0.528E+00    0.358E+00
DAV:   3    -0.565330764681E+03    0.66551E-02   -0.32686E-01 11168   0.328E+00    0.175E+00
DAV:   4    -0.565319224135E+03    0.11541E-01   -0.67816E-02 11064   0.193E+00    0.967E-01
DAV:   5    -0.565319737106E+03   -0.51297E-03   -0.61282E-03 11288   0.437E-01    0.279E-01
DAV:   6    -0.565319589686E+03    0.14742E-03   -0.55157E-04 11408   0.149E-01    0.149E-01
DAV:   7    -0.565319599495E+03   -0.98097E-05   -0.26002E-05  5504   0.462E-02
   1 F= -.56531960E+03 E0= -.56531960E+03  d E =-.114065E-13

S86, as DFT relaxed it:
P1; a 4.707, b 7.271, c 15.894, α 80.9, β 86.4, γ 89.9
Er 0.513 0.569 0.731
Er 0.823 0.194 0.922
Er 0.615 0.127 0.669
Er 0.059 0.624 0.221
Er 0.244 0.174 0.419
Er 0.173 0.122 0.185
Al 0.125 0.510 0.559
Al 0.058 0.859 0.818
Al 0.648 0.849 0.521
Al 0.210 0.525 0.940
Al 0.664 0.509 0.071
Al 0.654 0.892 0.317
Al 0.216 0.865 0.019
Al 0.664 0.524 0.430
O 0.819 0.625 0.510
O 0.235 0.641 0.835
O 0.065 0.924 0.919
O 0.873 0.447 0.982
O 0.382 0.635 0.013
O 0.780 0.655 0.332
O 0.509 0.919 0.419
O 0.309 0.453 0.461
F 0.389 0.263 0.762
F 0.534 0.991 0.987
F 0.779 0.420 0.820
F 0.461 0.079 0.548
F 0.264 0.925 0.720
F 0.993 0.533 0.670
F 0.714 0.839 0.635
F 0.971 0.271 0.589
F 0.454 0.406 0.618
F 0.874 0.092 0.785
F 0.336 0.305 0.925
F 0.738 0.778 0.790
F 0.319 0.724 0.567
F 0.983 0.036 0.324
F 0.773 0.299 0.417
F 0.176 0.364 0.294
F 0.026 0.082 0.050
F 0.826 0.907 0.205
F 0.523 0.551 0.175
F 0.311 0.866 0.128
F 0.488 0.281 0.096
F 0.957 0.386 0.149
F 0.520 0.124 0.270
F 0.963 0.986 0.500
F 0.325 0.811 0.278
F 0.897 0.717 0.078
Er has 7 or 8 O/F at 2.10–2.44 Å; Al has 4 to 6 O/F at 1.73–2.03 Å.

The relaxation of S86 on the coarser k-mesh, printed by the script:
step   energy/eV  volume/Å³  force/(eV/Å)  pressure/GPa  cycles
   1   -564.9585    544.194        0.3778        -1.347      10
   2  -565.04633    535.474        0.0472         0.041      14
   3  -565.04778     536.07        0.0336         0.065      12

VASP's OSZICAR for S86, on the final 5×3×2 k-mesh:
       N       E                     dE             d eps       ncg     rms          rms(c)
DAV:   1    -0.565094415462E+03   -0.56509E+03   -0.94292E+00 12600   0.187E+01    0.477E+00
DAV:   2    -0.565065857346E+03    0.28558E-01   -0.90577E-01 12600   0.534E+00    0.350E+00
DAV:   3    -0.565060747945E+03    0.51094E-02   -0.34357E-01 12848   0.334E+00    0.172E+00
DAV:   4    -0.565047942583E+03    0.12805E-01   -0.71864E-02 12656   0.195E+00    0.826E-01
DAV:   5    -0.565048348603E+03   -0.40602E-03   -0.57615E-03 12792   0.422E-01    0.237E-01
DAV:   6    -0.565048275762E+03    0.72841E-04   -0.66211E-04 13152   0.143E-01    0.145E-01
DAV:   7    -0.565048275529E+03    0.23287E-06   -0.22254E-05  6104   0.462E-02
   1 F= -.56504828E+03 E0= -.56504828E+03  d E =-.150998E-14

AlOF, as DFT relaxed it:
Pnma; a 8.972, b 8.478, c 4.804, α 90.0, β 90.0, γ 90.0
Al 8d 0.867 0.927 0.061
Al 4c 0.427 0.250 0.119
O 4c 0.236 0.250 0.043
O 8d 0.986 0.084 0.202
F 8d 0.253 0.939 0.123
F 4c 0.478 0.750 0.208
Al has 4 or 5 O/F at 1.73–1.83 Å.

The relaxation of AlOF on the coarser k-mesh, printed by the script:
step   energy/eV  volume/Å³  force/(eV/Å)  pressure/GPa  cycles
   1  -311.53111    369.629        0.0625        -1.203      11
   2  -311.55223    365.443        0.0059         0.133      11

VASP's OSZICAR for AlOF, on the final 5×3×3 k-mesh:
       N       E                     dE             d eps       ncg     rms          rms(c)
DAV:   1    -0.311635369270E+03   -0.31164E+03   -0.65143E+00  4936   0.175E+01    0.433E+00
DAV:   2    -0.311562637392E+03    0.72732E-01   -0.51541E-01  5024   0.787E+00    0.415E+00
DAV:   3    -0.311554942619E+03    0.76948E-02   -0.10861E-01  5200   0.212E+00    0.311E+00
DAV:   4    -0.311580427556E+03   -0.25485E-01   -0.11348E-01  5184   0.386E+00    0.129E+00
DAV:   5    -0.311553697629E+03    0.26730E-01   -0.36645E-02  5160   0.246E+00    0.696E-01
DAV:   6    -0.311552732280E+03    0.96535E-03   -0.26458E-02  5168   0.104E+00    0.113E-01
DAV:   7    -0.311552775655E+03   -0.43375E-04   -0.10673E-03  4920   0.175E-01    0.841E-02
DAV:   8    -0.311552726975E+03    0.48680E-04   -0.41568E-05  4040   0.526E-02    0.550E-02
DAV:   9    -0.311552691246E+03    0.35729E-04   -0.24343E-04  5064   0.127E-01    0.163E-02
DAV:  10    -0.311552686893E+03    0.43531E-05   -0.16727E-05  2480   0.287E-02
   1 F= -.31155269E+03 E0= -.31155269E+03  d E =-.107088E-26
